# The sliding calculation for S99: Fr3Pd5

Its self-consistent runs, the preliminary ones and those for corrections included. Energies and band edges depend on the cutoff and k-points, and different programs and functionals share no zero
| Program | Functional | Cutoff (eV) | Cell | Å³/atom | k-points | Energy (eV) | Pressure (GPa) | Largest force (eV/Å) |
| --- | --- | --- | --- | --- | --- | --- | --- | --- |
| VASP | r2scan+rvv10 | 600 | Fr6Pd10 | 34.414 | 147 | −581.84891 | 0.071 | 0.0272 |
| VASP | r2scan+rvv10 | 600 | Fr6Pd10 | 36.013 | 242 | −581.68372 | 0.183 | 0.1221 |
| VASP | r2scan+rvv10 | 600 | Fr6Pd10 | 34.972 | 147 | −581.84394 | 0.053 | 0.0559 |
| VASP | r2scan+rvv10 | 600 | Fr6Pd10 | 37.255 | 242 | −581.72314 | 0.096 | 0.1543 |
| VASP | r2scan+rvv10 | 600 | Fr6Pd10 | 36.125 | 242 | −581.66824 | 0.187 | 0.2980 |
| VASP | r2scan+rvv10 | 600 | Fr6Pd10 | 37.448 | 242 | −581.71434 | 0.095 | 0.1535 |
| VASP | r2scan+rvv10 | 600 | Fr6Pd10 | 35.530 | 242 | −581.72680 | 0.157 | 0.0726 |
| VASP | r2scan+rvv10 | 600 | Fr6Pd10 | 36.563 | 242 | −581.75233 | 0.094 | 0.0909 |
| VASP | r2scan+rvv10 | 600 | Fr6Pd10 | 34.972 | 242 | −581.79125 | 0.109 | 0.0941 |
| VASP | r2scan+rvv10 | 600 | Fr6Pd10 | 35.496 | 242 | −581.79653 | 0.081 | 0.0829 |
| VASP | r2scan+rvv10 | 600 | Fr6Pd10 | 35.009 | 242 | −581.78600 | 0.109 | 0.1116 |
| VASP | r2scan+rvv10 | 600 | Fr6Pd10 | 35.526 | 242 | −581.79107 | 0.085 | 0.0984 |
| VASP | r2scan+rvv10 | 600 | Fr6Pd10 | 35.492 | 242 | −581.72515 | 0.160 | 0.1226 |
| VASP | r2scan+rvv10 | 600 | Fr6Pd10 | 36.537 | 242 | −581.75136 | 0.086 | 0.1485 |
| VASP | r2scan+rvv10 | 600 | Fr6Pd10 | 36.050 | 242 | −581.67680 | 0.196 | 0.0659 |
| VASP | r2scan+rvv10 | 600 | Fr6Pd10 | 37.370 | 242 | −581.72206 | 0.096 | 0.1158 |
| VASP | r2scan+rvv10 | 600 | Fr6Pd10 | 35.678 | 242 | −581.71965 | 0.162 | 0.1028 |
| VASP | r2scan+rvv10 | 600 | Fr6Pd10 | 36.708 | 242 | −581.74518 | 0.098 | 0.1057 |
| VASP | r2scan+rvv10 | 600 | Fr6Pd10 | 35.418 | 242 | −581.74124 | 0.144 | 0.0782 |
| VASP | r2scan+rvv10 | 600 | Fr6Pd10 | 36.322 | 242 | −581.76017 | 0.085 | 0.1158 |
| VASP | r2scan+rvv10 | 600 | Fr6Pd10 | 35.046 | 242 | −581.78327 | 0.110 | 0.0850 |
| VASP | r2scan+rvv10 | 600 | Fr6Pd10 | 35.619 | 242 | −581.78965 | 0.085 | 0.0858 |
| VASP | r2scan+rvv10 | 600 | Fr6Pd10 | 35.269 | 242 | −581.76269 | 0.129 | 0.0510 |
| VASP | r2scan+rvv10 | 600 | Fr6Pd10 | 36.035 | 242 | −581.77522 | 0.088 | 0.0784 |
| VASP | r2scan+rvv10 | 600 | Fr6Pd10 | 35.753 | 242 | −581.71175 | 0.167 | 0.1460 |
| VASP | r2scan+rvv10 | 600 | Fr6Pd10 | 36.812 | 242 | −581.73880 | 0.096 | 0.1182 |
| VASP | r2scan+rvv10 | 600 | Fr6Pd10 | 35.939 | 242 | −581.68751 | 0.170 | 0.2913 |
| VASP | r2scan+rvv10 | 600 | Fr6Pd10 | 37.154 | 242 | −581.72560 | 0.094 | 0.1477 |
| VASP | r2scan+rvv10 | 600 | Fr6Pd10 | 34.898 | 242 | −581.79328 | 0.105 | 0.0557 |
| VASP | r2scan+rvv10 | 600 | Fr6Pd10 | 35.403 | 242 | −581.79820 | 0.080 | 0.0818 |
| VASP | r2scan+rvv10 | 600 | Fr6Pd10 | 35.604 | 242 | −581.70703 | 0.166 | 0.3252 |
| VASP | r2scan+rvv10 | 600 | Fr6Pd10 | 36.760 | 242 | −581.74064 | 0.093 | 0.1471 |
| VASP | r2scan+rvv10 | 600 | Fr6Pd10 | 34.749 | 242 | −581.81256 | 0.087 | 0.0724 |
| VASP | r2scan+rvv10 | 600 | Fr6Pd10 | 35.061 | 242 | −581.81406 | 0.072 | 0.0846 |
| VASP | r2scan+rvv10 | 600 | Fr6Pd10 | 34.972 | 242 | −581.78897 | 0.114 | 0.0448 |
| VASP | r2scan+rvv10 | 600 | Fr6Pd10 | 35.582 | 242 | −581.79610 | 0.082 | 0.0691 |
| VASP | r2scan+rvv10 | 600 | Fr6Pd10 | 35.418 | 213 | −581.74962 | 0.138 | 0.0472 |
| VASP | r2scan+rvv10 | 600 | Fr6Pd10 | 36.251 | 213 | −581.76461 | 0.080 | 0.0902 |
| VASP | r2scan+rvv10 | 600 | Fr6Pd10 | 36.199 | 242 | −581.65977 | 0.202 | 0.1354 |
| VASP | r2scan+rvv10 | 600 | Fr6Pd10 | 37.582 | 242 | −581.71066 | 0.099 | 0.1673 |
| VASP | r2scan+rvv10 | 600 | Fr6Pd10 | 35.604 | 242 | −581.71817 | 0.159 | 0.1295 |
| VASP | r2scan+rvv10 | 600 | Fr6Pd10 | 36.664 | 242 | −581.74531 | 0.093 | 0.1433 |
| VASP | r2scan+rvv10 | 600 | Fr6Pd10 | 35.344 | 242 | −581.74485 | 0.151 | 0.0600 |
| VASP | r2scan+rvv10 | 600 | Fr6Pd10 | 36.292 | 242 | −581.76511 | 0.091 | 0.0927 |
| VASP | r2scan+rvv10 | 600 | Fr6Pd10 | 34.990 | 147 | −581.81965 | 0.071 | 0.0742 |
| VASP | r2scan+rvv10 | 600 | Fr6Pd10 | 35.277 | 213 | −581.80323 | 0.077 | 0.0756 |
| VASP | r2scan+rvv10 | 600 | Fr6Pd10 | 35.492 | 213 | −581.79487 | 0.084 | 0.0901 |
| VASP | r2scan+rvv10 | 600 | Fr6Pd10 | 35.637 | 213 | −581.79215 | 0.081 | 0.0885 |
| VASP | r2scan+rvv10 | 600 | Fr6Pd10 | 37.151 | 147 | −581.73514 | 0.085 | 0.1208 |
| VASP | r2scan+rvv10 | 600 | Fr6Pd10 | 37.939 | 147 | −581.70804 | 0.101 | 0.1736 |
| VASP | r2scan+rvv10 | 600 | Fr6Pd10 | 37.783 | 147 | −581.70845 | 0.094 | 0.1716 |
